# The study of a defect for S2: Ca2Hf3Se8S24

Its self-consistent runs, the preliminary ones and those for corrections included. Energies and band edges depend on the cutoff and k-points, and different programs and functionals share no zero. A gap that is reported also takes in k-points off these meshes
| Program | Functional | Cutoff (eV) | Cell | Å³/atom | k-points | Energy (eV) | Band edges on its mesh (eV) | Pressure (GPa) | Largest force (eV/Å) |
| --- | --- | --- | --- | --- | --- | --- | --- | --- | --- |
| Our DFT code | r2scan+rvv10 | 500 | Ca2Hf3Se8S24 | 25.094 | 7 | −116395.49609 | 5.4649 6.9111 | 0.072 | 0.0532 |
| Our DFT code | r2scan+rvv10 | 500 | Ca2Hf3Se8S24 | 25.112 | 7 | −116395.49769 | 5.4595 6.8998 | −0.000 | 0.0020 |
| Our DFT code | r2scan+rvv10 | 500 | Ca2Hf3Se8S24 | 25.112 | 26 | −116395.49760 | 5.4596 6.8741 | −0.000 | 0.0023 |
| Our DFT code | r2scan (the frozen core as stored) | 500 | Ca2Hf3Se8S24 | 25.112 | 7 | −116429.51710 | 5.4708 6.9139 | 0.707 | 0.0761 |
| Our DFT code | r2scan (the frozen core as stored) | 500 | Ca2Hf3Se8S24 | 25.112 | 26 | −116429.51702 | 5.4707 6.8890 | 0.707 | 0.0770 |
| Our DFT code | r2scan (the frozen core as stored) | 500 | Ca2Hf3Se8S24 | 25.112 | 26 | −116429.51702 | 5.4707 6.8890 |  |  |
| Our DFT code | hse06 (the frozen core as stored) | 500 | Ca2Hf3Se8S24 | 25.112 | 3 | −116245.49939 | 5.1125 7.2515 |  |  |
| Our DFT code | r2scan (the frozen core as stored) | 500 | Ca2Hf3Se8S24 | 25.112 | 14 | −116429.51689 | 5.4696 6.8890 | 0.707 | 0.0774 |
| VASP | r2scan | 330 | Ca2Hf3Se8S24 | 25.112 | 14 | −479.04320 |  | 0.337 | 0.2029 |
| VASP | r2scan+rvv10 | 330 | Ca2Hf3Se8S24 | 25.112 | 14 | −473.21722 |  | −0.315 | 0.1405 |
| Our DFT code | r2scan | 500 | Ca2Hf3Se8S24 | 25.112 | 7 | −116429.55412 | 5.4759 6.9213 | 0.741 | 0.0648 |
| Our DFT code | r2scan | 500 | Ca2Hf3Se8S24 | 25.112 | 26 | −116429.55405 | 5.4757 6.8964 | 0.741 | 0.0657 |
| Our DFT code | r2scan | 500 | Ca2Hf3Se8S24 | 25.112 | 7 | −116429.55412 | 5.4759 6.9213 |  |  |
| Our DFT code | r2scan | 500 | Ca2Hf3Se8S24 | 25.112 | 18 | −116429.55402 | 5.4776 6.9210 |  |  |
| VASP | r2scan+rvv10 | 330 | Ca1 | 43.109 | 56 | −6.74690 |  | −0.239 | 0.0000 |
| VASP | r2scan+rvv10 | 330 | Hf2 | 22.362 | 105 | −89.94972 |  | −1.603 | 0.0000 |
| VASP | r2scan+rvv10 | 330 | Li1 | 21.007 | 104 | −2.31577 |  | 0.021 | 0.0000 |
| VASP | r2scan+rvv10 | 330 | Se3 | 29.201 | 38 | −42.45090 |  | −0.682 | 0.0596 |
| Our DFT code | r2scan+rvv10 (spin) | 500 | Ca1S1 | 23.207 | 16 | −2731.14294 | 5.6649 8.4386 | −0.995 | 0.0000 |
| Our DFT code | r2scan+rvv10 | 500 | Ca1S1 | 22.841 | 10 | −2731.14381 | 5.8319 8.7027 | −0.004 | 0.0000 |
| Our DFT code | r2scan+rvv10 | 500 | Ca1S1 | 22.841 | 35 | −2731.14570 | 5.8299 8.6094 | −0.027 | 0.0000 |
| Our DFT code | r2scan+rvv10 (spin) | 500 | Hf2S6 | 21.549 | 21 | −36903.05534 | 8.1276 9.5530 | −0.758 | 0.1236 |
| Our DFT code | r2scan+rvv10 | 500 | Hf2S6 | 20.450 | 14 | −36903.10134 | 8.8835 10.3854 | −0.013 | 0.0054 |
| Our DFT code | r2scan+rvv10 | 500 | Hf2S6 | 20.450 | 76 | −36903.10526 | 8.9116 10.3514 | −0.029 | 0.0053 |
| Our DFT code | r2scan+rvv10 (spin) | 500 | Li4Hf2S6 | 17.719 | 15 | −37733.08625 | 7.0773 9.1036 | −0.881 | 0.0947 |
| Our DFT code | r2scan+rvv10 | 500 | Li4Hf2S6 | 17.527 | 10 | −37733.09948 | 7.2112 9.4822 | −0.047 | 0.0077 |
| Our DFT code | r2scan+rvv10 | 500 | Li4Hf2S6 | 17.527 | 63 | −37733.10144 | 7.2108 9.2111 | −0.048 | 0.0086 |

Its other runs
| Program | Run | Functional | Cutoff or basis | Atoms | k-mesh | Charge | Energy (eV) | Levels round the gap (eV) |
| --- | --- | --- | --- | --- | --- | --- | --- | --- |
| VASP | supercell | pbesol | 300 eV | 74 | one point |  | −383.66908 | 2.559 2.573 3.968 4.038 |
| VASP | supercell | pbesol | 300 eV | 75 | one point | +1 | −390.72277 | 2.573 2.607 4.063 4.141 |
| VASP | supercell | pbesol | 300 eV | 75 | one point | +1 | −390.53911 | 2.602 2.655 4.060 4.143 |
| VASP | supercell | pbesol | 300 eV | 75 | one point | +3 | −396.28950 | 2.625 2.710 3.038 3.898 |
| VASP | supercell | pbesol | 300 eV | 75 | one point | +3 | −396.21971 | 2.635 2.670 3.067 4.014 |
| VASP | supercell | pbesol | 300 eV | 75 | one point | -1 | −383.87572 | 2.900 3.161 4.054 4.158 |
| VASP | supercell | pbesol | 300 eV | 75 | one point | -1 | −383.81833 | 2.731 2.904 4.028 4.149 |
| VASP | supercell | pbesol | 300 eV | 75 | one point |  | −387.18134 | 2.597 2.976 4.072 4.194; 2.571 2.603 3.333 4.078 |
| VASP | supercell | pbesol | 300 eV | 75 | one point |  | −387.02534 | 2.636 2.860 4.082 4.162; 2.550 2.762 3.144 4.085 |
| VASP | supercell | pbesol | 300 eV | 75 | one point | +2 | −393.43732 | 2.633 2.708 4.056 4.131; 2.559 2.645 2.921 4.077 |
| VASP | supercell | pbesol | 300 eV | 75 | one point | +2 | −393.44180 | 2.643 2.715 4.062 4.132; 2.558 2.649 2.951 4.083 |
| VASP | supercell | r2scan+rvv10 | 330 eV | 74 | one point |  | −946.40923 | 2.452 2.479 4.002 4.070 |
| VASP | supercell | r2scan+rvv10 | 330 eV | 75 | one point | +1 | −953.82221 | 2.456 2.482 4.097 4.174 |
| VASP | supercell | r2scan+rvv10 | 330 eV | 75 | one point | +3 | −958.97080 | 2.516 2.589 2.807 3.997 |
| VASP | supercell | r2scan+rvv10 | 330 eV | 75 | one point | -1 | −947.05962 | 2.843 3.123 4.070 4.162 |
| VASP | supercell | r2scan+rvv10 | 330 eV | 75 | one point |  | −950.38020 | 2.447 2.835 4.088 4.204; 2.416 2.469 3.558 4.094 |
| VASP | supercell | pbesol | 300 eV | 74 | one point |  | −383.44209 | 2.565 2.865 3.869 3.987 |
